# Searches of neighbouring compositions: BeXe5Cl12

DFT here is VASP in r²SCAN+rVV10. “The potential” is a learned interatomic potential.

BeXe3Cl8, as DFT relaxed it:
P1; a 5.245, b 9.697, c 16.344, α 85.2, β 86.4, γ 88.1
Be 0.257 0.021 0.869
Be 0.758 0.022 0.868
Xe 0.531 0.726 0.677
Xe 0.586 0.295 0.099
Xe 0.049 0.672 0.471
Xe 0.021 0.394 0.697
Xe 0.566 0.343 0.493
Xe 0.043 0.034 0.587
Cl 0.237 0.201 0.317
Cl 0.519 0.097 0.781
Cl 0.175 0.573 0.068
Cl 0.023 0.881 0.829
Cl 0.018 0.034 0.138
Cl 0.436 0.437 0.860
Cl 0.800 0.025 0.359
Cl 0.506 0.585 0.270
Cl 0.496 0.946 0.957
Cl 0.266 0.891 0.183
Cl 0.675 0.559 0.908
Cl 0.068 0.383 0.284
Cl 0.992 0.162 0.908
Cl 0.921 0.722 0.034
Cl 0.484 0.918 0.394
Cl 0.825 0.696 0.250
Be has 4 Cl at 2.03–2.04 Å; Xe has 5 to 7 Cl at 3.39–4.67 Å; Cl–Cl contacts of 2.00–2.01 Å.

The relaxation of BeXe3Cl8 on the coarser k-mesh, printed by the script:
step   energy/eV  volume/Å³  force/(eV/Å)  pressure/GPa  cycles
   1  -252.68265    847.083        0.1905         0.067      10
   2  -252.69209     830.24         0.194         0.184       9
   3  -252.70391     827.54        0.3033         0.056      10
   4  -252.71173    826.064        0.0839         0.026      10
   5  -252.71632    827.565        0.0486         0.047      10
   6  -252.72083    827.953        0.2677          0.02      10
   7  -252.72535    826.003        0.0842         0.037      10
   8  -252.72784    824.628        0.3405         0.011      10
   9  -252.72576    825.788         0.114         0.061      10
  10  -252.73211    826.493        0.1927         0.005      10
  11   -252.7334    826.214        0.1495          0.06      11
  12  -252.73649     824.52        0.0886         0.049      10
  13  -252.73702    824.293        0.0956         0.029      10
  14  -252.73897     825.38        0.0606         0.035      11
  15  -252.73952    824.549        0.0534         0.044      11
  16  -252.73908    824.022        0.0591         0.061      10
  17  -252.74032    824.449        0.0745         0.043      11
  18  -252.74076    824.992        0.0428         0.048      10
  19  -252.74163    824.903        0.0812          0.04      11
  20  -252.74167    824.521        0.0453         0.062      11
  21  -252.74265    824.568        0.0486         0.045      10
  22  -252.74286    825.576        0.0593         0.047      10
  23  -252.74346    825.943        0.0553         0.034      11
  24  -252.74385    825.786        0.0409         0.038      11
  25   -252.7443    825.789        0.0642         0.045      11
  26  -252.74469    826.361        0.0117         0.047      11

VASP's OSZICAR for BeXe3Cl8, on the final 5×3×2 k-mesh:
       N       E                     dE             d eps       ncg     rms          rms(c)
DAV:   1    -0.252766690537E+03   -0.25277E+03   -0.41590E+00  3816   0.767E+00    0.324E+00
DAV:   2    -0.252747173179E+03    0.19517E-01   -0.12654E-01  4368   0.105E+00    0.196E+00
DAV:   3    -0.252744727238E+03    0.24459E-02   -0.46561E-02  4184   0.595E-01    0.392E-01
DAV:   4    -0.252744880218E+03   -0.15298E-03   -0.41372E-03  4312   0.213E-01    0.139E-01
DAV:   5    -0.252744699708E+03    0.18051E-03   -0.95657E-04  4328   0.927E-02    0.792E-02
DAV:   6    -0.252744666173E+03    0.33535E-04   -0.20017E-04  4432   0.552E-02    0.224E-02
DAV:   7    -0.252744660324E+03    0.58486E-05   -0.99739E-05  4352   0.320E-02    0.149E-02
DAV:   8    -0.252744653918E+03    0.64065E-05   -0.24987E-05  3560   0.162E-02
   1 F= -.25274465E+03 E0= -.25274465E+03  d E =-.320887E-12

BeXe7Cl16, as DFT relaxed it:
P1; a 8.187, b 8.586, c 25.377, α 96.4, β 95.2, γ 103.7
Be 0.209 0.036 0.092
Be 0.130 0.719 0.085
Xe 0.532 0.160 0.278
Xe 0.425 0.588 0.340
Xe 0.582 0.999 0.531
Xe 0.440 0.425 0.597
Xe 0.603 0.843 0.787
Xe 0.481 0.257 0.857
Xe 0.772 0.222 0.141
Xe 0.569 0.523 0.050
Xe 0.029 0.141 0.274
Xe 0.925 0.583 0.331
Xe 0.082 0.002 0.531
Xe 0.939 0.427 0.597
Xe 0.101 0.852 0.783
Xe 0.985 0.256 0.862
Cl 0.269 0.232 0.140
Cl 0.357 0.876 0.085
Cl 0.258 0.817 0.220
Cl 0.563 0.562 0.198
Cl 0.359 0.157 0.415
Cl 0.707 0.939 0.385
Cl 0.658 0.642 0.486
Cl 0.691 0.427 0.456
Cl 0.339 0.004 0.669
Cl 0.366 0.784 0.641
Cl 0.827 0.485 0.745
Cl 0.669 0.269 0.717
Cl 0.717 0.971 0.950
Cl 0.795 0.683 0.889
Cl 0.894 0.603 0.954
Cl 0.202 0.142 0.016
Cl 0.981 0.874 0.090
Cl 0.057 0.507 0.046
Cl 0.722 0.781 0.220
Cl 0.142 0.625 0.164
Cl 0.861 0.158 0.413
Cl 0.204 0.940 0.386
Cl 0.152 0.644 0.485
Cl 0.188 0.428 0.457
Cl 0.834 0.003 0.669
Cl 0.862 0.785 0.640
Cl 0.323 0.486 0.745
Cl 0.163 0.270 0.717
Cl 0.212 0.971 0.955
Cl 0.265 0.706 0.885
Cl 0.364 0.616 0.947
Cl 0.678 0.172 0.991
Be has 4 Cl at 1.90–2.24 Å; Xe has 3 to 12 Cl at 3.26–4.62 Å; Cl–Cl contacts of 2.00–2.04 Å.

The relaxation of BeXe7Cl16 on the coarser k-mesh, printed by the script:
step   energy/eV  volume/Å³  force/(eV/Å)  pressure/GPa  cycles
   1  -533.62682   1770.362         0.384          0.01      11
   2  -533.67026   1735.189        0.3857         0.123       9
   3  -533.76947   1718.157        0.2741          0.13      10
   4  -533.80967   1704.906        0.1428         0.108      10
   5  -533.79682   1700.469        0.2846         0.042      10
   6  -533.81432   1709.468        0.0879         0.031      10
   7  -533.81566   1713.438        0.1542        -0.017      12
   8  -533.81404   1709.348        0.1252         0.041      10
   9   -533.8184   1704.498        0.0897         0.093      12
  10  -533.82115   1708.483        0.0706         0.056      12
  11   -533.8224   1710.756         0.075         0.017      12
  12  -533.82412   1708.898        0.0317         0.046      12

VASP's OSZICAR for BeXe7Cl16, on the final 3×3×1 k-mesh:
       N       E                     dE             d eps       ncg     rms          rms(c)
DAV:   1    -0.533883152162E+03   -0.53388E+03   -0.84309E+00  2320   0.789E+00    0.454E+00
DAV:   2    -0.533839311864E+03    0.43840E-01   -0.32739E-01  2680   0.131E+00    0.279E+00
DAV:   3    -0.533827868455E+03    0.11443E-01   -0.12567E-01  2680   0.798E-01    0.746E-01
DAV:   4    -0.533831151328E+03   -0.32829E-02   -0.35908E-02  2592   0.377E-01    0.326E-01
DAV:   5    -0.533830327447E+03    0.82388E-03   -0.29034E-03  2712   0.117E-01    0.214E-01
DAV:   6    -0.533830102563E+03    0.22488E-03   -0.15147E-03  2680   0.817E-02    0.545E-02
DAV:   7    -0.533830110511E+03   -0.79477E-05   -0.49258E-04  2696   0.481E-02    0.503E-02
DAV:   8    -0.533830105718E+03    0.47929E-05   -0.10603E-04  2488   0.211E-02
   1 F= -.53383011E+03 E0= -.53383011E+03  d E =-.101561E-11

BeXe6Cl14, as DFT relaxed it:
P1; a 10.834, b 10.932, c 14.133, α 73.3, β 70.7, γ 84.6
Be 0.125 0.278 0.021
Be 0.365 0.218 0.010
Xe 0.154 0.713 0.673
Xe 0.467 0.672 0.792
Xe 0.805 0.870 0.800
Xe 0.049 0.678 0.996
Xe 0.450 0.833 0.030
Xe 0.687 0.664 0.214
Xe 0.012 0.849 0.232
Xe 0.326 0.794 0.353
Xe 0.642 0.907 0.425
Xe 0.197 0.434 0.514
Xe 0.285 0.077 0.508
Xe 0.837 0.608 0.600
Cl 0.522 0.564 0.528
Cl 0.252 0.962 0.802
Cl 0.535 0.387 0.619
Cl 0.096 0.072 0.793
Cl 0.279 0.368 0.767
Cl 0.541 0.213 0.922
Cl 0.095 0.371 0.869
Cl 0.691 0.394 0.953
Cl 0.268 0.383 0.023
Cl 0.225 0.116 0.002
Cl 0.804 0.522 0.965
Cl 0.708 0.048 0.128
Cl 0.952 0.266 0.116
Cl 0.200 0.141 0.261
Cl 0.856 0.045 0.999
Cl 0.386 0.133 0.165
Cl 0.387 0.453 0.219
Cl 0.956 0.953 0.493
Cl 0.225 0.557 0.219
Cl 0.943 0.129 0.402
Cl 0.892 0.474 0.389
Cl 0.618 0.287 0.255
Cl 0.926 0.389 0.273
Cl 0.586 0.306 0.397
Cl 0.869 0.240 0.753
Cl 0.589 0.047 0.623
Cl 0.895 0.219 0.612
Cl 0.557 0.124 0.743
Be has 4 Cl at 1.89–2.21 Å; Xe has 4 to 10 Cl at 3.43–4.61 Å; Cl–Cl contacts of 1.99–2.04 Å.

The relaxation of BeXe6Cl14 on the coarser k-mesh, printed by the script:
step   energy/eV  volume/Å³  force/(eV/Å)  pressure/GPa  cycles
   1  -463.19298   1570.881         0.457         0.027      10
   2  -463.24256   1539.669        0.4497         0.131       9
   3  -463.32906   1526.509        0.3082         0.104      10
   4  -463.34884   1505.109        0.1372         0.086      10
   5  -463.35167   1506.752        0.1373         0.069      11
   6  -463.35495   1517.832        0.1931        -0.001      10
   7  -463.34862   1519.122        0.1583         0.022      11
   8  -463.35687    1510.44        0.0833         0.076      10
   9   -463.3597   1512.286        0.0616         0.049      12
  10   -463.3594   1514.762        0.0734         0.024      12
  11  -463.36089    1513.72        0.0542         0.039      10
  12  -463.36132   1512.034         0.046         0.048      10
  13  -463.36223   1511.593        0.0433         0.046      10
  14  -463.36249   1512.928        0.0401         0.049      12

VASP's OSZICAR for BeXe6Cl14, on the final 3×3×2 k-mesh:
       N       E                     dE             d eps       ncg     rms          rms(c)
DAV:   1    -0.463411815288E+03   -0.46341E+03   -0.73573E+00  3956   0.783E+00    0.430E+00
DAV:   2    -0.463370142754E+03    0.41673E-01   -0.25238E-01  4640   0.125E+00    0.260E+00
DAV:   3    -0.463361508577E+03    0.86342E-02   -0.11981E-01  4504   0.816E-01    0.653E-01
DAV:   4    -0.463363875863E+03   -0.23673E-02   -0.28938E-02  4632   0.384E-01    0.307E-01
DAV:   5    -0.463363214031E+03    0.66183E-03   -0.19183E-03  4704   0.110E-01    0.200E-01
DAV:   6    -0.463363061852E+03    0.15218E-03   -0.13912E-03  4640   0.814E-02    0.468E-02
DAV:   7    -0.463363071420E+03   -0.95678E-05   -0.26940E-04  4632   0.367E-02    0.420E-02
DAV:   8    -0.463363063362E+03    0.80579E-05   -0.33460E-05  3632   0.148E-02
   1 F= -.46336306E+03 E0= -.46336306E+03  d E =-.108513E-21

The lowest states of the two searches for BeXe6Cl14, in the potential:
group  atoms  Å³/atom  meV/atom
P1        42    37.40       0.0
P-1       42    37.64       0.1
P-1       42    37.69       0.6
P1        42    37.90       1.4
P1        42    37.19       1.6
P1        42    37.60       1.7
P1        42    37.21       1.9
P1        42    36.69       2.2
P1        42    36.74       2.3
P1        42    37.17       2.6
P1        42    36.97       2.7
P1        42    38.05       3.1

The lowest of them:
P1; a 10.917, b 11.000, c 14.343, α 73.6, β 71.9, γ 84.7
Be 0.125 0.273 0.023
Be 0.364 0.216 0.007
Xe 0.157 0.712 0.673
Xe 0.473 0.663 0.792
Xe 0.808 0.868 0.801
Xe 0.057 0.685 0.996
Xe 0.448 0.827 0.027
Xe 0.687 0.670 0.210
Xe 0.010 0.852 0.234
Xe 0.326 0.794 0.351
Xe 0.644 0.908 0.420
Xe 0.196 0.435 0.510
Xe 0.288 0.075 0.508
Xe 0.837 0.610 0.603
Cl 0.524 0.568 0.524
Cl 0.257 0.965 0.798
Cl 0.544 0.394 0.609
Cl 0.100 0.069 0.790
Cl 0.269 0.363 0.769
Cl 0.537 0.204 0.930
Cl 0.094 0.364 0.867
Cl 0.692 0.396 0.960
Cl 0.269 0.379 0.019
Cl 0.223 0.114 0.004
Cl 0.799 0.528 0.969
Cl 0.711 0.048 0.132
Cl 0.956 0.271 0.109
Cl 0.206 0.144 0.258
Cl 0.845 0.038 0.003
Cl 0.384 0.134 0.167
Cl 0.390 0.456 0.216
Cl 0.954 0.953 0.497
Cl 0.225 0.550 0.217
Cl 0.932 0.125 0.411
Cl 0.889 0.482 0.390
Cl 0.633 0.284 0.255
Cl 0.923 0.403 0.275
Cl 0.589 0.309 0.394
Cl 0.856 0.248 0.755
Cl 0.591 0.046 0.623
Cl 0.888 0.221 0.618
Cl 0.559 0.115 0.744
Be has 3 Cl at 1.87–2.02 Å (and the next at 2.29); Xe has 5 to 9 Cl at 3.52–4.61 Å; Cl–Cl contacts of 1.99–2.00 Å.

The lowest states of the two searches for BeXe4Cl10, in the potential:
group  atoms  Å³/atom  meV/atom
P1        60    36.72       0.0
P1        60    36.66       0.4
P1        30    37.00       0.9
P1        60    37.01       1.1
P1        30    36.76       1.2
P1        30    36.75       1.7
P-1       30    36.23      26.4
P-1       30    36.85      28.1
P-1       60    36.19      28.6
P1        30    36.32      28.9
P1        30    36.11      29.2
P-1       30    36.98      29.5

The lowest of them:
P1; a 10.348, b 11.888, c 18.493, α 88.3, β 83.6, γ 77.0
Be 0.757 0.365 0.567
Be 0.506 0.370 0.567
Be 0.255 0.371 0.567
Be 0.007 0.366 0.567
Xe 0.004 0.027 0.447
Xe 0.620 0.246 0.786
Xe 0.269 0.761 0.587
Xe 0.686 0.246 0.331
Xe 0.418 0.540 0.229
Xe 0.929 0.005 0.679
Xe 0.550 0.669 0.398
Xe 0.542 0.665 0.754
Xe 0.479 0.019 0.451
Xe 0.128 0.227 0.792
Xe 0.782 0.766 0.558
Xe 0.254 0.256 0.317
Xe 0.908 0.485 0.279
Xe 0.449 0.009 0.676
Xe 0.115 0.669 0.392
Xe 0.978 0.660 0.768
Cl 0.972 0.018 0.006
Cl 0.515 0.169 0.162
Cl 0.150 0.819 0.137
Cl 0.290 0.913 0.888
Cl 0.587 0.687 0.963
Cl 0.435 0.721 0.041
Cl 0.750 0.386 0.125
Cl 0.298 0.397 0.890
Cl 0.963 0.185 0.988
Cl 0.689 0.102 0.105
Cl 0.726 0.664 0.135
Cl 0.165 0.884 0.820
Cl 0.433 0.888 0.230
Cl 0.268 0.917 0.300
Cl 0.664 0.234 0.560
Cl 0.394 0.385 0.483
Cl 0.366 0.361 0.651
Cl 0.599 0.500 0.574
Cl 0.624 0.400 0.049
Cl 0.423 0.488 0.918
Cl 0.438 0.997 0.016
Cl 0.005 0.148 0.194
Cl 0.702 0.833 0.119
Cl 0.764 0.973 0.900
Cl 0.145 0.663 0.968
Cl 0.956 0.746 0.989
Cl 0.262 0.403 0.093
Cl 0.793 0.435 0.868
Cl 0.406 0.152 0.969
Cl 0.183 0.100 0.137
Cl 0.066 0.688 0.169
Cl 0.641 0.926 0.837
Cl 0.878 0.936 0.265
Cl 0.769 0.832 0.313
Cl 0.170 0.235 0.560
Cl 0.896 0.377 0.483
Cl 0.869 0.354 0.650
Cl 0.093 0.501 0.575
Cl 0.072 0.408 0.082
Cl 0.919 0.458 0.937
Be has 4 Cl at 2.01–2.02 Å; Xe has 3 to 9 Cl at 3.51–4.72 Å; Cl–Cl contacts of 1.99 Å.

The lowest states of the two searches for BeXe7Cl16, in the potential:
group  atoms  Å³/atom  meV/atom
P1        48    36.88       0.0
P1        48    37.01       0.6
P1        48    37.31       0.8
P1        48    37.26       1.4
P1        48    37.28       1.9
P1        48    37.36       1.9
P1        48    37.60       2.0
P1        48    37.97       2.1
P1        48    37.76       2.2
P1        48    37.25       2.2
P1        48    37.67       2.6
P1        48    37.69       2.7

The lowest of them:
P1; a 8.205, b 8.631, c 25.936, α 93.9, β 94.8, γ 103.7
Be 0.212 0.025 0.096
Be 0.134 0.712 0.084
Xe 0.540 0.153 0.276
Xe 0.423 0.576 0.341
Xe 0.578 0.009 0.528
Xe 0.440 0.422 0.599
Xe 0.604 0.863 0.784
Xe 0.476 0.260 0.859
Xe 0.774 0.204 0.139
Xe 0.576 0.525 0.055
Xe 0.041 0.144 0.273
Xe 0.923 0.575 0.332
Xe 0.078 0.012 0.528
Xe 0.939 0.424 0.599
Xe 0.102 0.868 0.779
Xe 0.981 0.259 0.863
Cl 0.270 0.213 0.141
Cl 0.359 0.870 0.086
Cl 0.233 0.797 0.219
Cl 0.572 0.552 0.201
Cl 0.355 0.155 0.409
Cl 0.715 0.937 0.385
Cl 0.663 0.644 0.487
Cl 0.694 0.432 0.460
Cl 0.339 0.009 0.662
Cl 0.358 0.790 0.640
Cl 0.822 0.495 0.746
Cl 0.671 0.281 0.722
Cl 0.707 0.977 0.954
Cl 0.792 0.685 0.885
Cl 0.887 0.605 0.949
Cl 0.207 0.143 0.019
Cl 0.985 0.865 0.091
Cl 0.068 0.510 0.047
Cl 0.717 0.774 0.217
Cl 0.143 0.611 0.166
Cl 0.859 0.156 0.408
Cl 0.212 0.937 0.385
Cl 0.159 0.646 0.486
Cl 0.188 0.431 0.462
Cl 0.833 0.007 0.663
Cl 0.855 0.790 0.639
Cl 0.318 0.497 0.745
Cl 0.168 0.282 0.721
Cl 0.203 0.977 0.961
Cl 0.272 0.702 0.882
Cl 0.360 0.614 0.945
Cl 0.681 0.176 0.992
Be has 3 Cl at 1.87–2.02 Å (and the next at 2.31); Xe has 7 to 12 Cl at 3.45–4.57 Å; Cl–Cl contacts of 1.99–2.00 Å.

The lowest states of the two searches for BeXe3Cl8, in the potential:
group  atoms  Å³/atom  meV/atom
P1        24    35.30       0.0
P1        24    35.11       0.1
P1        24    35.29       0.1
P1        48    35.51       0.1
P1        24    35.20       0.3
P1        24    35.52       0.3
P1        24    35.57       0.8
P-1       24    35.21       1.0
P1        24    35.26       1.5
P1        24    35.34       1.6
P1        24    35.61       1.9
P1        24    35.13       2.3

The lowest of them:
P1; a 5.152, b 9.821, c 16.867, α 85.6, β 84.5, γ 89.3
Be 0.218 0.005 0.868
Be 0.718 0.005 0.867
Xe 0.497 0.705 0.676
Xe 0.638 0.326 0.090
Xe 0.058 0.656 0.470
Xe 0.988 0.374 0.698
Xe 0.558 0.326 0.500
Xe 0.020 0.014 0.591
Cl 0.323 0.230 0.302
Cl 0.492 0.078 0.782
Cl 0.186 0.614 0.068
Cl 0.982 0.865 0.830
Cl 0.078 0.052 0.141
Cl 0.381 0.422 0.876
Cl 0.837 0.028 0.362
Cl 0.550 0.598 0.267
Cl 0.444 0.932 0.953
Cl 0.365 0.934 0.179
Cl 0.660 0.554 0.890
Cl 0.061 0.375 0.280
Cl 0.954 0.145 0.905
Cl 0.877 0.729 0.045
Cl 0.521 0.923 0.407
Cl 0.848 0.728 0.254
Be has 4 Cl at 2.01–2.02 Å; Xe has 5 to 13 Cl at 3.60–4.58 Å; Cl–Cl contacts of 1.99 Å.

The lowest states of the two searches for BeXe8Cl18, in the potential:
group  atoms  Å³/atom  meV/atom
P1        54    37.13       0.0
P1        54    37.22       0.0
P1        54    37.20       0.3
P1        54    37.57       1.0
P1        54    37.11       1.7
P1        54    37.32       1.9
P1        54    38.09       2.0
P1        54    37.97       2.2
P1        54    37.46       2.2
P1        54    37.56       2.4
P1        54    37.91       2.4
P-1       54    38.38       2.5

The lowest of them:
P1; a 10.910, b 11.485, c 16.999, α 100.9, β 95.0, γ 104.4
Be 0.186 0.061 0.045
Be 0.313 0.286 0.113
Xe 0.070 0.519 0.092
Xe 0.182 0.178 0.800
Xe 0.489 0.672 0.832
Xe 0.592 0.417 0.554
Xe 0.916 0.908 0.602
Xe 0.001 0.654 0.325
Xe 0.317 0.176 0.357
Xe 0.425 0.825 0.065
Xe 0.497 0.060 0.898
Xe 0.774 0.552 0.945
Xe 0.869 0.278 0.676
Xe 0.214 0.801 0.715
Xe 0.293 0.543 0.447
Xe 0.611 0.025 0.482
Xe 0.720 0.794 0.217
Xe 0.001 0.282 0.256
Cl 0.717 0.305 0.088
Cl 0.862 0.242 0.906
Cl 0.354 0.699 0.259
Cl 0.360 0.416 0.204
Cl 0.139 0.477 0.865
Cl 0.300 0.442 0.673
Cl 0.778 0.875 0.004
Cl 0.427 0.531 0.028
Cl 0.526 0.757 0.612
Cl 0.714 0.681 0.440
Cl 0.845 0.066 0.857
Cl 0.892 0.787 0.811
Cl 0.990 0.964 0.391
Cl 0.069 0.989 0.148
Cl 0.198 0.303 0.584
Cl 0.263 0.028 0.549
Cl 0.134 0.218 0.053
Cl 0.365 0.129 0.107
Cl 0.606 0.553 0.348
Cl 0.658 0.277 0.305
Cl 0.427 0.355 0.010
Cl 0.573 0.336 0.783
Cl 0.065 0.812 0.128
Cl 0.714 0.466 0.155
Cl 0.787 0.651 0.722
Cl 0.997 0.551 0.561
Cl 0.139 0.932 0.954
Cl 0.137 0.652 0.902
Cl 0.254 0.854 0.501
Cl 0.344 0.872 0.290
Cl 0.482 0.192 0.694
Cl 0.607 0.906 0.699
Cl 0.645 0.100 0.261
Cl 0.777 0.037 0.069
Cl 0.912 0.414 0.467
Cl 0.975 0.130 0.443
Be has 3 Cl at 1.86–2.02 Å (and the next at 2.38); Xe has 5 to 12 Cl at 3.32–4.71 Å; Cl–Cl contacts of 1.99 Å.

The lowest states of the two searches for Be2Xe7Cl18, in the potential:
group  atoms  Å³/atom  meV/atom
P1        54    36.27       0.0
P1        54    36.54       0.1
P1        54    36.53       0.4
P1        54    36.26       0.4
P1        54    36.68       0.5
P1        54    36.51       0.7
P1        54    36.48       0.7
P1        54    36.40       1.0
P1        54    36.74       1.0
P1        54    36.72       1.2
P1        54    36.58       1.2
P1        54    36.46       1.3

The lowest of them:
P1; a 10.360, b 13.809, c 14.889, α 86.3, β 75.2, γ 72.0
Be 0.759 0.458 0.482
Be 0.265 0.456 0.469
Be 0.010 0.460 0.478
Be 0.513 0.455 0.473
Xe 0.370 0.886 0.060
Xe 0.678 0.026 0.042
Xe 0.533 0.017 0.793
Xe 0.952 0.093 0.174
Xe 0.510 0.327 0.768
Xe 0.221 0.876 0.349
Xe 0.998 0.421 0.171
Xe 0.409 0.754 0.794
Xe 0.528 0.798 0.492
Xe 0.140 0.290 0.740
Xe 0.545 0.327 0.196
Xe 0.773 0.522 0.772
Xe 0.049 0.767 0.035
Xe 0.089 0.032 0.880
Cl 0.813 0.762 0.625
Cl 0.763 0.165 0.452
Cl 0.141 0.578 0.816
Cl 0.606 0.640 0.243
Cl 0.764 0.766 0.897
Cl 0.750 0.287 0.925
Cl 0.024 0.102 0.617
Cl 0.612 0.998 0.314
Cl 0.197 0.712 0.627
Cl 0.103 0.174 0.352
Cl 0.273 0.633 0.200
Cl 0.366 0.270 0.028
Cl 0.188 0.401 0.379
Cl 0.086 0.518 0.566
Cl 0.371 0.556 0.416
Cl 0.412 0.352 0.519
Cl 0.702 0.397 0.384
Cl 0.571 0.514 0.571
Cl 0.908 0.359 0.535
Cl 0.856 0.563 0.431
Cl 0.781 0.879 0.273
Cl 0.844 0.093 0.699
Cl 0.894 0.839 0.825
Cl 0.873 0.322 0.991
Cl 0.244 0.205 0.987
Cl 0.081 0.661 0.282
Cl 0.139 0.863 0.634
Cl 0.273 0.150 0.247
Cl 0.423 0.520 0.974
Cl 0.721 0.684 0.129
Cl 0.313 0.123 0.488
Cl 0.928 0.781 0.500
Cl 0.436 0.081 0.576
Cl 0.824 0.016 0.475
Cl 0.549 0.574 0.025
Cl 0.125 0.491 0.927
Be has 4 Cl at 2.01–2.03 Å; Xe has 6 to 12 Cl at 3.60–4.68 Å; Cl–Cl contacts of 1.99 Å.
